# A shear to the peak of the stress for S3: Na4Li4In5Cu5P6

Its self-consistent runs, the preliminary ones and those for corrections included. Energies and band edges depend on the cutoff and k-points, and different programs and functionals share no zero
| Program | Functional | Cutoff (eV) | Cell | Å³/atom | k-points | Energy (eV) | Pressure (GPa) | Largest force (eV/Å) |
| --- | --- | --- | --- | --- | --- | --- | --- | --- |
| Our DFT code | r2scan+rvv10 | 500 | Na8Li8Cu10In10P12 | 18.363 | 28 | −145069.48183 | 0.002 | 0.0043 |
| Our DFT code | r2scan+rvv10 | 500 | Na8Li8Cu10In10P12 | 18.363 | 52 | −145069.48141 | 0.003 | 0.0112 |
| Our DFT code | r2scan+rvv10 | 500 | Na8Li8Cu10In10P12 | 18.363 | 50 | −145069.46796 | 0.021 | 0.0016 |
| Our DFT code | r2scan+rvv10 | 500 | Na8Li8Cu10In10P12 | 18.546 | 50 | −145069.44158 | −0.438 | 0.0011 |
| Our DFT code | r2scan+rvv10 | 500 | Na8Li8Cu10In10P12 | 18.546 | 50 | −145069.44379 | −0.531 | 0.0008 |
| Our DFT code | r2scan+rvv10 | 500 | Na8Li8Cu10In10P12 | 18.546 | 50 | −145069.44761 | −0.444 | 0.0017 |
| Our DFT code | r2scan+rvv10 | 500 | Na8Li8Cu10In10P12 | 18.363 | 50 | −145069.46001 | 0.037 | 0.0013 |
| Our DFT code | r2scan+rvv10 | 500 | Na8Li8Cu10In10P12 | 18.363 | 50 | −145069.46076 | 0.022 | 0.0014 |
| Our DFT code | r2scan+rvv10 | 500 | Na8Li8Cu10In10P12 | 18.366 | 50 | −145069.46916 | 0.001 | 0.0020 |
| Our DFT code | r2scan+rvv10 | 500 | Na8Li8Cu10In10P12 | 18.374 | 50 | −145069.25026 | 0.044 | 0.0020 |
| Our DFT code | r2scan+rvv10 | 500 | Na8Li8Cu10In10P12 | 18.404 | 50 | −145069.25587 | 0.001 | 0.0011 |
| Our DFT code | r2scan+rvv10 | 500 | Na8Li8Cu10In10P12 | 18.455 | 50 | −145068.58767 | 0.170 | 0.0014 |
| Our DFT code | r2scan+rvv10 | 500 | Na8Li8Cu10In10P12 | 18.522 | 50 | −145068.59048 | 0.014 | 0.0014 |
| Our DFT code | r2scan+rvv10 | 500 | Na8Li8Cu10In10P12 | 18.639 | 50 | −145067.59347 | 0.263 | 0.0057 |
| Our DFT code | r2scan+rvv10 | 500 | Na8Li8Cu10In10P12 | 18.755 | 50 | −145067.60410 | 0.044 | 0.0088 |
| Our DFT code | r2scan+rvv10 | 500 | Na8Li8Cu10In10P12 | 18.779 | 50 | −145067.60407 | 0.002 | 0.0020 |
| Our DFT code | r2scan+rvv10 | 500 | Na8Li8Cu10In10P12 | 19.034 | 50 | −145066.92440 | −0.483 | 0.0068 |
| Our DFT code | r2scan+rvv10 | 500 | Na8Li8Cu10In10P12 | 18.821 | 50 | −145067.00082 | −0.004 | 0.0038 |
| Our DFT code | r2scan+rvv10 | 500 | Na8Li8Cu10In10P12 | 18.812 | 50 | −145067.00688 | 0.008 | 0.0078 |
| Our DFT code | r2scan+rvv10 | 500 | Na8Li8Cu10In10P12 | 18.803 | 50 | −145067.00838 | −0.002 | 0.0077 |
| Our DFT code | r2scan+rvv10 | 500 | Na8Li8Cu10In10P12 | 18.792 | 50 | −145067.00759 | −0.021 | 0.0105 |
| Our DFT code | r2scan+rvv10 | 500 | Na8Li8Cu10In10P12 | 18.746 | 50 | −145067.00320 | 0.039 | 0.0016 |
| Our DFT code | r2scan+rvv10 | 500 | Na8Li8Cu10In10P12 | 18.780 | 50 | −145067.00688 | −0.002 | 0.0061 |
| Our DFT code | r2scan+rvv10 | 500 | Na8Li8Cu10In10P12 | 18.651 | 50 | −145068.12600 | −0.036 | 0.0056 |
| Our DFT code | r2scan+rvv10 | 500 | Na8Li8Cu10In10P12 | 18.636 | 50 | −145068.12704 | 0.003 | 0.0058 |
| Our DFT code | r2scan+rvv10 | 500 | Na8Li8Cu10In10P12 | 18.907 | 50 | −145067.08501 | −0.102 | 0.0034 |
| Our DFT code | r2scan+rvv10 | 500 | Na8Li8Cu10In10P12 | 18.907 | 50 | −145067.10779 | −0.010 | 0.0056 |
| Our DFT code | r2scan+rvv10 | 500 | Na8Li8Cu10In10P12 | 18.907 | 50 | −145067.11001 | 0.005 | 0.0053 |
| Our DFT code | r2scan+rvv10 | 500 | Na8Li8Cu10In10P12 | 18.708 | 50 | −145067.87062 | −0.018 | 0.0086 |
| Our DFT code | r2scan+rvv10 | 500 | Na8Li8Cu10In10P12 | 18.843 | 50 | −145067.34831 | −0.068 | 0.0033 |
| Our DFT code | r2scan+rvv10 | 500 | Na8Li8Cu10In10P12 | 18.829 | 50 | −145067.34857 | −0.017 | 0.0103 |
